# Powder patterns and thermal motion: RbVPo3, polymorph S6

DFT here is VASP in r²SCAN+rVV10.

The nominal charges in RbVPo3 are Rb +1, V +5 and Po -2.

Conventional cell of polymorph S6 at 300 K, from DFT's static cell and PET-MAD's expansion by zero-point and thermal motion together
| Space group | a (Å) | b | c | α (°) | β | γ |
| --- | --- | --- | --- | --- | --- | --- |
| P-1 | 6.539 | 7.375 | 7.812 | 85.9 | 87.6 | 78.6 |

Its highest X-ray peaks from 2θ = 3.1° to 70°, simulated for a wavelength of 1.5406 Å and lines 0.12° wide, each given by the reflection that adds the most at its top, and how far PET-MAD's own cell would shift that
| h k l | d (Å) | 2θ (°) | Peak's height (highest = 100) | Shift in 2θ (°) |
| --- | --- | --- | --- | --- |
| 1 0 2 | 3.371 | 26.42 | 100 | −0.23 |
| 1 0 −2 | 3.287 | 27.11 | 43 | 0.24 |
| 1 2 1 | 3.243 | 27.48 | 83 | 0.09 |
| 2 0 0 | 3.204 | 27.82 | 98 | −0.22 |
| −1 1 2 | 2.941 | 30.37 | 35 | 0.43 |
| −1 2 1 | 2.762 | 32.39 | 58 | 0.06 |

Mean square displacements in S6 at 300 K, in PET-MAD (Å²)
| V | Rb | Po |
| --- | --- | --- |
| 0.0163 | 0.0291 | 0.0217 |

Limits and warnings
Texture, absorption, anomalous scattering and diffuse scattering are left out.
As relaxed in the potential, S6 has only the symmetry P1 within the tolerance used, so tensors' entries that DFT's P-1 forbids, and small differences between its equal sites, shouldn't be trusted. This potential isn't exactly invariant under rotation, so that need not be a real distortion.
For Rb in S6 46% of the rms force isn't harmonic at 600 K, so that element's motion is rough from there.
No separate long-range electric term is added to the phonons, so the splitting of longitudinal from transverse optical modes is missing at Γ and rough near it.
No neutron scattering length is tabulated for Po in pymatgen, so there is no neutron pattern.

Potential
The potential here is PET-MAD (pet-mad-s v1.6.0), an open one that learned r²SCAN and covers these elements. It has no spin–orbit coupling, and no bar covers that. Po is given a mass of 208.98, and the heat and damage of radioactive decay are left out.
